# Phonons of KCuF3 in DFT: K8MnZn2Co2Cu2PtF24

Calculated with VASP (r²SCAN+rVV10) and phonopy.

## The displacements

| Run | Atom | Displacement (Å) | Energy above the undisplaced cell (meV) | Restoring force over displacement (eV/Å²) | Electronic steps |
| --- | --- | --- | --- | --- | --- |
| 1 | F 1 | −0.0118 0.0000 0.0162 | 0.37 | 4.309 | 25 |
| 2 | F 33 | −0.0101 0.0101 0.0139 | 1.09 | 6.511 | 21 |
| 3 | K 49 | −0.0101 0.0101 0.0139 | 0.01 | 2.613 | 25 |
| 4 | Cu 65 | −0.0118 0.0000 0.0162 | 2.39 | 14.827 | 25 |
| 5 | F 1 | 0.0118 0.0000 −0.0162 | 0.33 | 4.373 | 25 |
| 6 | F 33 | 0.0101 −0.0101 −0.0139 | 1.08 | 6.440 | 21 |
| 7 | K 49 | 0.0101 −0.0101 −0.0139 | −0.01 | 2.592 | 25 |
| 8 | Cu 65 | 0.0118 0.0000 −0.0162 | 2.39 | 14.828 | 25 |

## The run that the report quotes

```
DAV:  19    -0.627222865129E+03   -0.99360E-04   -0.10083E-04 16536   0.589E-02    0.441E-02
DAV:  20    -0.627222884774E+03   -0.19645E-04   -0.23343E-05 15088   0.268E-02    0.328E-02
DAV:  21    -0.627222894228E+03   -0.94538E-05   -0.54618E-06 11096   0.167E-02    0.240E-02
DAV:  22    -0.627222911501E+03   -0.17274E-04   -0.84162E-06 11528   0.162E-02    0.131E-02
DAV:  23    -0.627222926260E+03   -0.14759E-04   -0.48132E-06 10096   0.990E-03    0.624E-03
DAV:  24    -0.627222928927E+03   -0.26671E-05   -0.20716E-06  8840   0.914E-03    0.354E-03
DAV:  25    -0.627222929555E+03   -0.62797E-06   -0.69223E-07  8696   0.422E-03
   1 F= -.62722293E+03 E0= -.62722293E+03  d E =-.530339E-06  mag=    16.0000
```

```
  FREE ENERGIE OF THE ION-ELECTRON SYSTEM (eV)
  ---------------------------------------------------
  free  energy   TOTEN  =      -627.22292956 eV

  energy  without entropy=     -627.22292902  energy(sigma->0) =     -627.22292929
 POSITION                                       TOTAL-FORCE (eV/Angst)
 -----------------------------------------------------------------------------------
      1.53163      1.33529      0.00000         0.011623     -0.007343     -0.006209
     -1.33529      4.20222      3.94514         0.001693     -0.002940      0.004100
      4.39856     -1.53163      3.94514         0.006948     -0.008190      0.003143
      1.53163      1.33529      7.89029         0.004113     -0.006080      0.000105
      4.39856      4.20222     -3.94514         0.002799     -0.006770      0.001417
      1.53163      7.06914     -0.00000         0.003709     -0.007722     -0.000576
      7.26548      1.33529     -0.00000         0.001692     -0.006922     -0.000572
      4.39856      4.20222      3.94514         0.004264     -0.005263      0.000068
      1.33530      4.20222     -0.00000         0.052250      0.041256     -0.021808
     -1.53163      7.06914      3.94514        -0.007185     -0.002988      0.000960
      4.20222      1.33530      3.94514        -0.005369     -0.004776     -0.000117
      1.33530      4.20222      7.89028        -0.006035     -0.004055     -0.000089
      4.20222      7.06914     -3.94515        -0.010091     -0.008692      0.003188
      1.33530      9.93607     -0.00000        -0.005522     -0.003252     -0.001013
      7.06914      4.20222     -0.00000        -0.008491     -0.003794     -0.000995
      4.20222      7.06914      3.94514        -0.001495     -0.000118      0.001342
      1.53163     -1.33530      3.94515         0.006836      0.003678      0.000570
     -1.33530      1.53163      7.89029         0.006188      0.004417      0.000615
      4.39855     -4.20222      7.89029         0.060780      0.045015     -0.022193
      1.53163     -1.33530     11.83544         0.005058      0.005491      0.001651
      4.39855      1.53163      0.00000         0.003824      0.004760     -0.000319
      1.53163      4.39855      3.94515         0.010733      0.008370      0.002042
      7.26548     -1.33530      3.94515         0.002135     -0.000248      0.003917
      4.39855      1.53163      7.89029         0.006732      0.005252     -0.000313
      1.33529      1.53163      3.94514        -0.000792      0.003265      0.003157
     -1.53163      4.39856      7.89029        -0.003741      0.005493      0.000095
      4.20222     -1.33529      7.89029         0.003647      0.004461     -0.006461
      1.33529      1.53163     11.83543        -0.006031      0.008504      0.004140
      4.20222      4.39856      0.00000        -0.006088      0.004599     -0.000576
      1.33529      7.26548      3.94514        -0.003579      0.006272      0.000069
      7.06914      1.53163      3.94514        -0.005027      0.004792      0.001412
      4.20222      4.39856      7.89029        -0.004117      0.003778     -0.000573
      0.00000      2.86692      1.97257         0.008497      0.001839     -0.063873
     -2.86692      5.73385      5.91772        -0.001982      0.002037      0.000906
      2.86692     -0.00000      5.91772         0.000053      0.000007     -0.002083
      0.00000      2.86692      9.86286        -0.000452     -0.000325     -0.003398
      2.86692      5.73385     -1.97257        -0.002126     -0.002568      0.002914
      0.00000      8.60077      1.97257        -0.000022     -0.000465     -0.000384
      5.73385      2.86692      1.97257        -0.001548     -0.000191     -0.000445
      2.86692      5.73385      5.91772        -0.000444     -0.000885     -0.004989
      2.86692      0.00000      1.97257         0.000576      0.000535     -0.001342
     -0.00000      2.86692      5.91772         0.000058      0.000230     -0.002408
      5.73385     -2.86692      5.91772         0.007943      0.002620     -0.079191
      2.86692      0.00000      9.86286        -0.001462      0.002565      0.001716
      5.73385      2.86692     -1.97257        -0.001055      0.000344      0.000495
      2.86692      5.73385      1.97257         0.000079     -0.000316     -0.004123
      8.60077      0.00000      1.97257        -0.001614     -0.002015      0.003754
      5.73385      2.86692      5.91772         0.000499      0.000082      0.000484
     -0.00000      0.00000      5.91772         0.000940      0.000770     -0.001321
     -2.86692      2.86692      9.86286        -0.000597      0.000135     -0.000679
      2.86692     -2.86692      9.86286         0.013858     -0.000401     -0.007505
     -0.00000      0.00000     13.80800        -0.003605     -0.008046     -0.000762
      2.86692      2.86692      1.97257        -0.002810     -0.000559      0.004791
      0.00000      5.73385      5.91772         0.000923     -0.000764     -0.001152
      5.73385      0.00000      5.91772        -0.003407      0.008678     -0.001971
      2.86692      2.86692      9.86286         0.000891      0.000177     -0.001736
      0.00000      0.00000      1.97257        -0.003480      0.008754     -0.001023
     -2.86692      2.86692      5.91772         0.000831      0.000271     -0.000770
      2.86692     -2.86692      5.91772        -0.002810     -0.000476      0.005756
      0.00000     -0.00000      9.86286         0.000802     -0.000659     -0.000158
      2.86692      2.86692     -1.97257         0.014071     -0.000307     -0.006726
      0.00000      5.73385      1.97257        -0.003615     -0.007943      0.000185
      5.73385      0.00000      1.97257         0.000853      0.000853     -0.000332
      2.86692      2.86692      5.91772        -0.000677      0.000230      0.000240
      0.01176      2.86692     -0.01618        -0.173585     -0.085782      0.240454
     -2.86692      5.73385      3.94514         0.002910     -0.004053     -0.003628
      2.86692      0.00000      3.94514        -0.003025      0.001874      0.000678
      0.00000      2.86692      7.89029         0.000468      0.000448     -0.000022
      2.86692      5.73385     -3.94514         0.005565      0.006322     -0.004742
      0.00000      8.60077      0.00000        -0.001849      0.000395      0.001159
      5.73385      2.86692      0.00000         0.004097      0.000400      0.001146
      2.86692      5.73385      3.94514        -0.004937     -0.004174      0.002892
      2.86692      0.00000      0.00000         0.007119     -0.008059      0.002224
      0.00000      2.86692      3.94514        -0.000264     -0.000003     -0.024992
      5.73385     -2.86692      3.94514        -0.000307      0.000028     -0.024588
      2.86692      0.00000      7.89029         0.007105     -0.008031      0.002141
      5.73385      2.86692     -3.94514         0.000938      0.000009     -0.001067
      2.86692      5.73385      0.00000         0.007004      0.007988      0.002216
      8.60077      0.00000      0.00000         0.007210      0.008165      0.002153
      5.73385      2.86692      3.94514         0.000921      0.000014     -0.001072
 -----------------------------------------------------------------------------------
    total drift:                               -0.000527     -0.000858     -0.003028
```

## Frequencies at the wave vectors that the supercell holds, in THz

(0.500, 0.500, 0.000): 1.74 2.77 2.80 3.30 3.32 3.42 3.65 3.85 3.90 4.34 4.84 5.05 5.05 5.06 5.11 5.69 5.78 6.19 6.31 6.79 7.41 7.86 7.87 8.33 8.90 12.25 13.75 14.04 14.83 14.87

(0.500, 0.500, 0.500): 2.34 2.99 2.99 3.34 3.34 3.47 3.49 3.67 3.67 4.31 4.31 4.67 5.15 5.15 6.05 6.18 6.18 6.31 6.31 6.47 7.30 7.30 7.39 9.78 10.66 12.91 13.16 13.95 14.78 14.78

(0.500, 0.000, 0.500): 2.37 2.37 2.85 2.85 3.53 3.53 3.81 3.81 4.20 4.20 4.28 4.28 4.93 4.93 5.37 5.37 6.23 6.23 6.77 6.77 7.14 7.14 8.22 8.22 11.02 11.02 12.97 12.97 15.41 15.41

Further known sources of error: the phonons' missing dipole–dipole term.
